# Thermal conductivity of the lattice: CaSm5Po4P3, polymorph F2

The DFT runs are in VASP (r²SCAN+rVV10).

The nominal charges in CaSm5Po4P3 are Ca +2, Sm +3, Po -2 and P -3.

Thermal conductivity of the lattice of polymorph F2, from three-phonon and isotope scattering in PET-MAD (phono3py, relaxation times, with the terms between branches)
Polymorph F2 is an ensemble of orderings. The values are for ordering F2-1 (P1, 52 atoms) and ordering F2-5 (P1, 52 atoms), which stand for 91% and 9% of its weight at 300 K, each for itself and for any uncalculated orderings that are assigned to it. Its values are their averages with those weights, scaled to add up to one, at every temperature, and a spread is their weighted standard deviation. Each is a periodic ordering, so disorder within a crystal isn't included.
| T (K) | Mean over directions (W/(m K)) | Share from coherence between branches | Spread among orderings |
| --- | --- | --- | --- |
| 100 | 0.335 | 46% | 0.0080 |
| 200 | 0.287 | 65% | 0.0072 |
| 300 | 0.262 | 74% | 0.0055 |
| 600 | 0.229 | 85% | 0.0026 |
| 900 | 0.211 | 89% | 0.0010 |

At 300 K, in W/(m K)
| Mean | Error bar | Along a in ordering F2-1 | Along b in ordering F2-1 | Along c in ordering F2-1 | Mean with 30 nm grains |
| --- | --- | --- | --- | --- | --- |
| 0.26 | ±0.19 | 0.289 | 0.289 | 0.213 | 0.256 |

Sources of the error bar of ordering F2-1, added in quadrature
| Source | Arithmetic | Change (W/(m K)) |
| --- | --- | --- |
| Mesh, carried on to an endless one | (0.264 − 0.257)/(∛(126/25) − 1) | 0.010 |
| Range of the constants | 0.257 − 0.257 | 0.000 |
| The potential against DFT, in the particle part | 0.070 × (0.63²/0.53^3.5 − 1) | 0.186 |
| The potential against DFT, in the coherence | 0.194 × (1/√0.53 − 1) | 0.072 |

Diffusivity κ/C and effusivity √(κC) of ordering F2-1, from the mean conductivity and the harmonic heat capacity
| T (K) | κ (W/(m K)) | C (MJ/(m³ K)) | Diffusivity (mm²/s) | Effusivity (W √s/(m² K)) |
| --- | --- | --- | --- | --- |
| 100 | 0.337 | 1.12 | 0.302 | 610 |
| 300 | 0.264 | 1.41 | 0.188 | 610 |
| 600 | 0.229 | 1.45 | 0.159 | 580 |

The modes of ordering F2-1 at 300 K, with medians weighted by the heat carried as particles
| Median frequency (THz) | Speed (km/s) | Lifetime (ps) | Mean free path (nm) |
| --- | --- | --- | --- |
| 1.3 | 0.88 | 1.3 | 1.2 |

Anharmonicity of ordering F2-1
| T (K) | Width ÷ frequency, capped at 100%, mean by heat capacity | Heat capacity in overdamped modes | Anharmonic share of the rms force |
| --- | --- | --- | --- |
| 100 | 2.8% | 0.0% | 22% |
| 300 | 7.9% | 0.0% | 33% |
| 600 | 15.7% | 0.1% | 44% |

The potential's forces over r²SCAN+rVV10's, in a shaken cell of ordering F2-1
| Part | Ratio | Rms miss |
| --- | --- | --- |
| Harmonic | 0.53 | 53% |
| Anharmonic | 0.63 | 59% |

Limits and warnings
The bar is the mean's alone, and covers the mesh and the range of the third-order constants, and the potential's difference from DFT. It doesn't cover the harmonic supercell's size, four-phonon scattering, the shift of frequencies with temperature or defects, which may matter more.
The error bar is the weighted mean of the orderings' own, which are 0.200 for ordering F2-1 and 0.134 for ordering F2-5.
The cell of ordering F2-1 nearly repeats one of 26 atoms. In such a cell this method tends to give too low a conductivity and too high a share from coherence, which the bar doesn't cover.
This is the lattice's part alone. If it is a metal, as in the DFT that relaxed it, the electrons carry heat too and scatter the phonons, and both are left out.
For these phonons DFT's structure of ordering F2-1 was relaxed afresh in PET-MAD, which changed it by −8.2% in volume and up to 0.68 Å in an atom's place. The phonons are those of the result, which can differ from the search's structure too.
For these phonons DFT's structure of ordering F2-5 was relaxed afresh in PET-MAD, which changed it by −8.6% in volume and up to 0.70 Å in an atom's place. The phonons are those of the result, which can differ from the search's structure too.
In ordering F2-1 44% of the rms force at 600 K isn't harmonic, so its values at that temperature and above are rough.
In ordering F2-5 41% of the rms force at 600 K isn't harmonic, so its values at that temperature and above are rough.
No separate long-range electric term is added to the phonons, so the splitting of longitudinal from transverse optical modes is missing at Γ and rough near it.
The values are for a perfect crystal, and assume that the phase survives at each temperature.

Potential
The potential here is PET-MAD (pet-mad-s v1.6.0), an open one that learned r²SCAN and covers these elements. It has no spin–orbit coupling, and no bar covers that. Po is given a mass of 208.98, and the heat and damage of radioactive decay are left out.

Wall time and hardware
The test of anharmonicity, the third-order constants and phono3py's three runs, in PET-MAD, for ordering F2-1 (52 atoms in the cell): 11,532 s on 60 CPU cores, of which the potential used 20.
The test of anharmonicity, the third-order constants and phono3py's three runs, in PET-MAD, for ordering F2-5 (52 atoms in the cell): 12,729 s on 60 CPU cores, of which the potential used 20.
Three self-consistent points with forces in r²SCAN+rVV10 (VASP, without symmetry), for ordering F2-1 (52 atoms in the cell): 164 min on 60 CPU cores.
Three self-consistent points with forces in r²SCAN+rVV10 (VASP, without symmetry), for ordering F2-5 (52 atoms in the cell): 202 min on 60 CPU cores.


